# Charges and bonding: LiErAlPbBr9, polymorph S9

Calculated with VASP (r²SCAN+rVV10, r²SCAN and HSE06).

The nominal charges in LiErAlPbBr9 are Li +1, Er +3, Al +3, Pb +2 and Br -1.

Charges and bonding of LiErAlPbBr9 in polymorph S9
Structure: S9 (P1), 52 atoms
4f electrons kept in the core: Er
Method: Bader basins of the density in r²SCAN with rVV10, by critic2

Bader charges (e) and basin volumes (Å³), as each element's mean (± is the change with lighter settings and to HSE06, and at least 0.01)
Li: +0.91 ± 0.01, nominal charge +1, volume 4.2
Er: +1.95 ± 0.01, nominal charge +3, volume 15.2
Al: +2.30 ± 0.02, nominal charge +3, volume 5.5
Pb: +1.23 ± 0.03, nominal charge +2, volume 24.9, sites from +1.22 to +1.24
Br: -0.71 ± 0.01, nominal charge -1, volume 40.3, sites from -0.80 to -0.61
Nominal charges are assumed with the formula, for every polymorph alike, and need not be this structure's oxidation states

Hirshfeld charges (e), as each element's mean
Li +0.13, Er +0.45, Al +0.27, Pb +0.44, Br -0.14

Least density on the line between neighbours (e/Å³), as a mean, with their mean distance and the ELF there
Al–Br: 0.41 at 2.31 Å, ELF 0.83
Er–Br: 0.31 at 2.77 Å, ELF 0.28
Pb–Br: 0.18 at 3.12 Å, ELF 0.18
Li–Br: 0.08 at 2.67 Å, ELF 0.02
Li–Er: 0.05 at 3.66 Å, ELF 0.03
Only the outer shell of Al counts in this ELF, which raises it beside that element even where a bond is ionic. A high value there doesn't show covalent bonding.

Range of the smooth density's electrostatic energy at the nuclei, among each element's sites (eV; not core levels: no exchange, correlation or one-centre terms)
Li 0.04, Er 0.18, Al 0.07, Pb 0.17, Br 1.13

Wall time and hardware
Rough PBE steps, only to start the orbitals (for the charges), in VASP at 600 eV, 52 atoms of S9 (P1), 8 k-points, 240 bands: 258 s on 60 CPU cores (AMD EPYC)
r²SCAN+rVV10, self-consistent (for the charges), in VASP at 600 eV, 52 atoms of S9 (P1), 8 k-points, 240 bands: 393 s on 60 CPU cores (AMD EPYC)
r²SCAN+rVV10, ELF of converged orbitals (for the charges), in VASP at 600 eV, 52 atoms of S9 (P1), 8 k-points, 240 bands: 18 s on 60 CPU cores (AMD EPYC)
Rough PBE steps, only to start the orbitals (for the charges' error bars), in VASP at 500 eV, 52 atoms of S9 (P1), 1 k-point, 240 bands: 54 s on 60 CPU cores (Intel(R) Xeon(R) Processor)
r²SCAN, self-consistent (for the charges' error bars), in VASP at 500 eV, 52 atoms of S9 (P1), 1 k-point, 240 bands: 61 s on 60 CPU cores (Intel(R) Xeon(R) Processor)
HSE06, self-consistent from converged r²SCAN orbitals (for the charges' error bars), in VASP at 500 eV, 52 atoms of S9 (P1), 1 k-point, 240 bands: 222 s on 60 CPU cores (Intel(R) Xeon(R) Processor)
Bader basins in critic2, 52 atoms of S9 (P1), grid 192×216×216: 24.7 s with 16 CPU threads (AMD EPYC)
Hirshfeld charges in critic2, 52 atoms of S9 (P1), grid 192×216×216: 29.2 s with 16 CPU threads (AMD EPYC)
